# Searches of neighbouring compositions: Zr2Ti2Mn3Fe2Sn3F44

DFT here is VASP in r²SCAN+rVV10. “The potential” is a learned interatomic potential.

Mn2F7, as DFT relaxed it:
C2; a 16.097, b 4.953, c 5.281, α 90.0, β 91.2, γ 90.0
Mn 4c 0.389 0.114 0.521
Mn 4c 0.388 0.605 0.021
F 4c 0.079 0.788 0.183
F 4c 0.212 0.998 0.962
F 4c 0.078 0.911 0.663
F 4c 0.210 0.733 0.463
F 4c 0.367 0.931 0.226
F 4c 0.366 0.811 0.706
F 2b 0.000 0.481 0.500
F 2a 0.000 0.226 0.000
Mn has 6 F at 1.70–1.99 Å.

The relaxation of Mn2F7 on the coarser k-mesh, printed by the script:
step   energy/eV  volume/Å³  force/(eV/Å)  pressure/GPa  cycles
   1  -152.54722    214.768        0.3871         0.737      20
   2  -152.55127    210.499         0.378         1.147      13
   3  -152.58436    209.791        0.1411         0.114      12
   4  -152.57051    211.675         0.116        -0.613      15
   5  -152.59462    210.458        0.0178         0.017      14

VASP's OSZICAR for Mn2F7, on the final 5×5×3 k-mesh:
       N       E                     dE             d eps       ncg     rms          rms(c)
DAV:   1     0.468026649724E+04    0.46803E+04   -0.78130E+04 19827   0.262E+03
DAV:   2     0.866985795866E+03   -0.38133E+04   -0.35793E+04 21157   0.125E+03
DAV:   3    -0.815250893081E+02   -0.94851E+03   -0.87536E+03 29722   0.741E+02
DAV:   4    -0.232460885625E+03   -0.15094E+03   -0.14025E+03 30975   0.320E+02
DAV:   5    -0.247951817077E+03   -0.15491E+02   -0.15002E+02 30536   0.122E+02
DAV:   6    -0.249609821173E+03   -0.16580E+01   -0.16159E+01 31112   0.358E+01    0.376E+01
DAV:   7    -0.159507995489E+03    0.90102E+02   -0.61321E+01 27384   0.131E+02    0.194E+01
DAV:   8    -0.152745098082E+03    0.67629E+01   -0.43285E+01 29696   0.116E+02    0.123E+01
DAV:   9    -0.152987536870E+03   -0.24244E+00   -0.62637E+00 29600   0.830E+01    0.706E+00
DAV:  10    -0.152565661630E+03    0.42188E+00   -0.57640E-01 31256   0.181E+01    0.449E+00
DAV:  11    -0.152631589896E+03   -0.65928E-01   -0.10804E+00 29552   0.215E+01    0.358E+00
DAV:  12    -0.152580082581E+03    0.51507E-01   -0.39949E-01 27096   0.226E+01    0.617E-01
DAV:  13    -0.152586534340E+03   -0.64518E-02   -0.54413E-02 30984   0.262E+00    0.377E-01
DAV:  14    -0.152589041265E+03   -0.25069E-02   -0.60539E-03 30024   0.243E+00    0.264E-01
DAV:  15    -0.152589667182E+03   -0.62592E-03   -0.14795E-03 30472   0.986E-01    0.823E-02
DAV:  16    -0.152589896219E+03   -0.22904E-03   -0.80402E-04 29672   0.947E-01    0.983E-02
DAV:  17    -0.152589782430E+03    0.11379E-03   -0.15754E-04 27024   0.398E-01    0.405E-02
DAV:  18    -0.152589758626E+03    0.23804E-04   -0.71977E-05 19168   0.157E-01    0.125E-02
DAV:  19    -0.152589759195E+03   -0.56931E-06   -0.41470E-05 17824   0.750E-02
   1 F= -.15258976E+03 E0= -.15258976E+03  d E =-.583911E-17  mag=    14.0000

TiMnF7, as DFT relaxed it:
Cmcm; a 5.483, b 15.274, c 5.493, α 90.0, β 90.0, γ 90.0
Ti 4c 0.500 0.621 0.750
Mn 4c 0.500 0.875 0.750
F 4c 0.500 0.753 0.750
F 16h 0.241 0.867 0.009
F 4c 0.500 0.988 0.750
F 4c 0.500 0.507 0.750
Ti has 6 F at 1.74–2.01 Å; Mn has 6 F at 1.72–2.01 Å.

The relaxation of TiMnF7 on the coarser k-mesh, printed by the script:
step   energy/eV  volume/Å³  force/(eV/Å)  pressure/GPa  cycles
   1  -160.42546    232.425        0.4037         0.872      20
   2  -160.42491    227.799        0.4467         1.865      12
   3  -160.44948    229.845        0.0543         0.298      11
   4  -160.44902    230.478        0.0087        -0.221      14
   5  -160.44931        230        0.0098        -0.076      12

VASP's OSZICAR for TiMnF7, on the final 5×4×3 k-mesh:
       N       E                     dE             d eps       ncg     rms          rms(c)
DAV:   1     0.437060565702E+04    0.43706E+04   -0.73618E+04 11032   0.223E+03
DAV:   2     0.808425655522E+03   -0.35622E+04   -0.33682E+04 13104   0.120E+03
DAV:   3    -0.922734402748E+02   -0.90070E+03   -0.83579E+03 18200   0.641E+02
DAV:   4    -0.240557259187E+03   -0.14828E+03   -0.14109E+03 19112   0.329E+02
DAV:   5    -0.255222712596E+03   -0.14665E+02   -0.14280E+02 19088   0.115E+02
DAV:   6    -0.257182907689E+03   -0.19602E+01   -0.19135E+01 19008   0.414E+01    0.326E+01
DAV:   7    -0.169863851701E+03    0.87319E+02   -0.38870E+01 17496   0.947E+01    0.203E+01
DAV:   8    -0.159612463705E+03    0.10251E+02   -0.39851E+01 18224   0.786E+01    0.868E+00
DAV:   9    -0.160357902006E+03   -0.74544E+00   -0.54875E+00 17544   0.301E+01    0.626E+00
DAV:  10    -0.160444884483E+03   -0.86982E-01   -0.20789E+00 18560   0.169E+01    0.320E+00
DAV:  11    -0.160433492924E+03    0.11392E-01   -0.27325E-01 17744   0.931E+00    0.157E+00
DAV:  12    -0.160444880413E+03   -0.11387E-01   -0.65642E-02 18032   0.418E+00    0.574E-01
DAV:  13    -0.160447525984E+03   -0.26456E-02   -0.17699E-02 18480   0.133E+00    0.298E-01
DAV:  14    -0.160449044556E+03   -0.15186E-02   -0.30029E-03 18432   0.121E+00    0.192E-01
DAV:  15    -0.160448998101E+03    0.46455E-04   -0.20505E-03 18272   0.751E-01    0.673E-02
DAV:  16    -0.160449109409E+03   -0.11131E-03   -0.27528E-04 18960   0.240E-01    0.428E-02
DAV:  17    -0.160449140420E+03   -0.31011E-04   -0.92979E-05 17376   0.136E-01    0.173E-02
DAV:  18    -0.160449130523E+03    0.98969E-05   -0.72905E-06  8608   0.839E-02    0.108E-02
DAV:  19    -0.160449143911E+03   -0.13388E-04   -0.66464E-06  7280   0.625E-02    0.390E-03
DAV:  20    -0.160449144528E+03   -0.61684E-06   -0.57794E-06  6672   0.538E-02
   1 F= -.16044914E+03 E0= -.16044914E+03  d E =-.380973E-36  mag=     8.0000

Zr2MnF11, as DFT relaxed it:
Pc; a 11.887, b 5.611, c 5.236, α 90.0, β 94.2, γ 90.0
Zr 2a 0.169 0.289 0.868
Zr 2a 0.826 0.711 0.371
Mn 2a 0.497 0.246 0.884
F 2a 0.657 0.201 0.897
F 2a 0.253 0.588 0.717
F 2a 0.906 0.417 0.219
F 2a 0.826 0.999 0.625
F 2a 0.337 0.804 0.343
F 2a 0.090 0.584 0.019
F 2a 0.168 0.002 0.117
F 2a 0.496 0.447 0.607
F 2a 0.498 0.936 0.669
F 2a 0.743 0.590 0.020
F 2a 0.997 0.815 0.369
Zr has 8 F at 2.07–2.13 Å; Mn has 6 F at 1.81–2.08 Å.

The relaxation of Zr2MnF11 on the coarser k-mesh, printed by the script:
step   energy/eV  volume/Å³  force/(eV/Å)  pressure/GPa  cycles
   1  -295.43736    346.561        0.2564         1.435      20
   2  -295.46818    348.696        0.0727        -0.009      13
   3  -295.47006    348.342        0.0221        -0.084      14

VASP's OSZICAR for Zr2MnF11, on the final 5×4×2 k-mesh:
       N       E                     dE             d eps       ncg     rms          rms(c)
DAV:   1     0.588600398972E+04    0.58860E+04   -0.11771E+05 12744   0.210E+03
DAV:   2     0.787024174801E+03   -0.50990E+04   -0.47660E+04 15536   0.117E+03
DAV:   3    -0.326113268627E+03   -0.11131E+04   -0.10488E+04 21152   0.546E+02
DAV:   4    -0.431442801045E+03   -0.10533E+03   -0.10334E+03 21888   0.211E+02
DAV:   5    -0.435573440669E+03   -0.41306E+01   -0.40229E+01 21200   0.363E+01
DAV:   6    -0.435926356070E+03   -0.35292E+00   -0.34005E+00 21856   0.111E+01    0.350E+01
DAV:   7    -0.308330231215E+03    0.12760E+03   -0.45121E+01 19576   0.643E+01    0.223E+01
DAV:   8    -0.296647234417E+03    0.11683E+02   -0.27714E+01 21048   0.447E+01    0.103E+01
DAV:   9    -0.295459327616E+03    0.11879E+01   -0.70328E+00 20000   0.166E+01    0.760E+00
DAV:  10    -0.295337405003E+03    0.12192E+00   -0.25059E+00 20392   0.144E+01    0.276E+00
DAV:  11    -0.295484294062E+03   -0.14689E+00   -0.62356E-01 21152   0.742E+00    0.167E+00
DAV:  12    -0.295468190810E+03    0.16103E-01   -0.16291E-01 19848   0.389E+00    0.801E-01
DAV:  13    -0.295473938966E+03   -0.57482E-02   -0.32319E-02 19664   0.169E+00    0.483E-01
DAV:  14    -0.295471443452E+03    0.24955E-02   -0.11214E-02 20352   0.110E+00    0.145E-01
DAV:  15    -0.295471511583E+03   -0.68131E-04   -0.92043E-04 20336   0.280E-01    0.741E-02
DAV:  16    -0.295471488292E+03    0.23291E-04   -0.39237E-04 20432   0.234E-01    0.314E-02
DAV:  17    -0.295471480254E+03    0.80384E-05   -0.37442E-05 12328   0.678E-02
   1 F= -.29547148E+03 E0= -.29547148E+03  d E =-.310604E-21  mag=     8.0000

Zr2FeF11, as DFT relaxed it:
P1; a 5.281, b 6.861, c 9.715, α 89.7, β 86.7, γ 87.7
Zr 0.504 0.294 0.831
Zr 0.004 0.013 0.972
Zr 0.506 0.636 0.174
Zr 0.006 0.355 0.314
Fe 0.004 0.656 0.658
Fe 0.504 0.994 0.488
F 0.473 0.186 0.633
F 0.258 0.823 0.574
F 0.746 0.488 0.732
F 0.852 0.129 0.789
F 0.758 0.827 0.571
F 0.349 0.011 0.848
F 0.508 0.532 0.969
F 0.974 0.782 0.836
F 0.261 0.495 0.740
F 0.655 0.175 0.009
F 0.156 0.289 0.953
F 0.004 0.116 0.177
F 0.852 0.469 0.137
F 0.531 0.870 0.309
F 0.258 0.826 0.072
F 0.758 0.823 0.074
F 0.158 0.640 0.295
F 0.039 0.465 0.511
F 0.662 0.527 0.357
F 0.357 0.359 0.196
F 0.239 0.150 0.409
F 0.755 0.167 0.410
Zr has 8 F at 2.07–2.15 Å; Fe has 6 F at 1.92–1.94 Å.

The relaxation of Zr2FeF11 on the coarser k-mesh, printed by the script:
step   energy/eV  volume/Å³  force/(eV/Å)  pressure/GPa  cycles
   1  -291.71724    348.939        0.2411         1.695      21
   2   -291.7465    351.106        0.0356         0.047      13

VASP's OSZICAR for Zr2FeF11, on the final 5×4×3 k-mesh:
       N       E                     dE             d eps       ncg     rms          rms(c)
DAV:   1     0.474065294665E+04    0.47407E+04   -0.13376E+05 36168   0.263E+03
DAV:   2     0.566301224990E+03   -0.41744E+04   -0.38207E+04 30328   0.129E+03
DAV:   3    -0.333558524125E+03   -0.89986E+03   -0.87171E+03 36880   0.660E+02
DAV:   4    -0.425655530447E+03   -0.92097E+02   -0.91021E+02 37200   0.204E+02
DAV:   5    -0.434286592862E+03   -0.86311E+01   -0.85321E+01 36696   0.646E+01
DAV:   6    -0.435498706951E+03   -0.12121E+01   -0.11952E+01 37048   0.257E+01    0.367E+01
DAV:   7    -0.306322824580E+03    0.12918E+03   -0.63994E+01 35168   0.957E+01    0.244E+01
DAV:   8    -0.292188834502E+03    0.14134E+02   -0.40892E+01 37152   0.748E+01    0.124E+01
DAV:   9    -0.291815515123E+03    0.37332E+00   -0.10576E+01 36000   0.310E+01    0.126E+01
DAV:  10    -0.291667765384E+03    0.14775E+00   -0.21501E+00 34488   0.244E+01    0.731E+00
DAV:  11    -0.291742719745E+03   -0.74954E-01   -0.12008E+00 34504   0.154E+01    0.213E+00
DAV:  12    -0.291742041144E+03    0.67860E-03   -0.21685E-01 32336   0.462E+00    0.166E+00
DAV:  13    -0.291745370155E+03   -0.33290E-02   -0.44232E-02 35608   0.200E+00    0.684E-01
DAV:  14    -0.291747114441E+03   -0.17443E-02   -0.88029E-03 34760   0.720E-01    0.418E-01
DAV:  15    -0.291746468451E+03    0.64599E-03   -0.57614E-03 36192   0.184E+00    0.183E-01
DAV:  16    -0.291746559794E+03   -0.91343E-04   -0.11367E-03 32816   0.346E-01    0.130E-01
DAV:  17    -0.291746556943E+03    0.28507E-05   -0.24958E-04 34816   0.169E-01    0.481E-02
DAV:  18    -0.291746518832E+03    0.38111E-04   -0.55924E-05 18824   0.280E-01    0.246E-02
DAV:  19    -0.291746504887E+03    0.13945E-04   -0.13446E-04 29336   0.799E-02    0.130E-02
DAV:  20    -0.291746490995E+03    0.13892E-04   -0.30633E-06 15144   0.929E-02    0.756E-03
DAV:  21    -0.291746483335E+03    0.76604E-05   -0.44152E-06 14880   0.386E-02
   1 F= -.29174648E+03 E0= -.29174648E+03  d E =-.802484E-16  mag=     9.9997

ZrF4, as DFT relaxed it:
P21/c; a 5.561, b 5.583, c 7.955, α 90.0, β 106.5, γ 90.0
Zr 4e 0.788 0.330 0.330
F 4e 0.142 0.340 0.524
F 4e 0.002 0.537 0.207
F 4e 0.478 0.537 0.231
F 4e 0.682 0.247 0.548
Zr has 8 F at 2.04–2.19 Å.

The relaxation of ZrF4 on the coarser k-mesh, printed by the script:
step   energy/eV  volume/Å³  force/(eV/Å)  pressure/GPa  cycles
   1  -224.06791    240.546        0.0409        -1.168       9
   2  -224.08629    237.153        0.0166        -0.091      11
   3   -224.0866    236.812        0.0062         0.077      12

VASP's OSZICAR for ZrF4, on the final 5×4×3 k-mesh:
       N       E                     dE             d eps       ncg     rms          rms(c)
DAV:   1    -0.224345801079E+03   -0.22435E+03   -0.55405E+00  6734   0.156E+01    0.277E+00
DAV:   2    -0.224106007742E+03    0.23979E+00   -0.54224E-01  7688   0.696E+00    0.109E+00
DAV:   3    -0.224087884235E+03    0.18124E-01   -0.11687E-01  7496   0.152E+00    0.551E-01
DAV:   4    -0.224087414007E+03    0.47023E-03   -0.27679E-02  7832   0.141E+00    0.196E-01
DAV:   5    -0.224086877238E+03    0.53677E-03   -0.60040E-03  7680   0.649E-01    0.129E-01
DAV:   6    -0.224086622457E+03    0.25478E-03   -0.94307E-04  7688   0.282E-01    0.353E-02
DAV:   7    -0.224086599613E+03    0.22844E-04   -0.88179E-05  7752   0.679E-02    0.630E-03
DAV:   8    -0.224086597013E+03    0.26002E-05   -0.60602E-06  3248   0.154E-02
   1 F= -.22408660E+03 E0= -.22408660E+03  d E =-.105417E-27

ZrF, as DFT relaxed it:
R-3m; a 3.290, b 3.290, c 20.294, α 90.0, β 90.0, γ 120.0
Zr 6c 0.000 0.000 0.275
F 6c 0.000 0.000 0.120
Zr has 3 F at 2.27 Å.

The relaxation of ZrF on the coarser k-mesh, printed by the script:
step  energy/eV  volume/Å³  force/(eV/Å)  pressure/GPa  cycles
   1  -64.26173     67.344        0.1869        -1.347      11
   2  -64.27332     66.002        0.1713        -0.537      11
   3   -64.3136     64.033        0.1279         0.406      10
   4  -64.33637     63.227        0.2408         0.736      11
   5  -64.33983     63.461        0.0245         0.154      12
   6  -64.33986     63.408        0.0008         0.036      11

VASP's OSZICAR for ZrF, on the final 12×12×5 k-mesh:
       N       E                     dE             d eps       ncg     rms          rms(c)
DAV:   1    -0.643673554234E+02   -0.64367E+02   -0.22454E+00 15280   0.139E+01    0.126E+00
DAV:   2    -0.643438182854E+02    0.23537E-01   -0.70341E-02 19344   0.316E+00    0.646E-01
DAV:   3    -0.643364892144E+02    0.73291E-02   -0.37955E-02 17448   0.129E+00    0.162E-01
DAV:   4    -0.643365682293E+02   -0.79015E-04   -0.19955E-03 19808   0.604E-01    0.635E-02
DAV:   5    -0.643365915143E+02   -0.23285E-04   -0.35061E-04 20160   0.221E-01    0.446E-02
DAV:   6    -0.643365321124E+02    0.59402E-04   -0.15211E-04 19232   0.145E-01    0.695E-03
DAV:   7    -0.643365315406E+02    0.57172E-06   -0.86434E-06 16512   0.246E-02
   1 F= -.64336532E+02 E0= -.64334638E+02  d E =-.378638E-02

F, as DFT relaxed it:
C2/c; a 4.897, b 3.249, c 6.454, α 90.0, β 90.3, γ 90.0
F 8f 0.250 0.153 0.403
.

The relaxation of F on the coarser k-mesh, printed by the script:
step  energy/eV  volume/Å³  force/(eV/Å)  pressure/GPa  cycles
   1  -11.46921     64.891        0.2517         -0.49       9
   2  -11.47731     63.601        0.2609        -0.461      11
   3   -11.5038     59.045        0.2627        -0.284       9
   4  -11.52456     53.926         0.244         0.162       8
   5  -11.52904     50.357        0.1379         0.696       9
   6  -11.53162     51.703        0.0215        -0.104      10
   7  -11.53201     51.661        0.0275         -0.13      10
   8  -11.53315      51.13        0.0532        -0.135       9
   9  -11.53275      50.85        0.0115         0.073       9
  10  -11.53374     51.378        0.0313          0.07       9
  11  -11.53367     51.376        0.0289        -0.119      10
  12  -11.53379     51.334        0.0028             0      10

VASP's OSZICAR for F, on the final 12×12×5 k-mesh:
       N       E                     dE             d eps       ncg     rms          rms(c)
DAV:   1    -0.115342525926E+02   -0.11534E+02   -0.59207E-01 11152   0.127E+01    0.487E-01
DAV:   2    -0.115349986669E+02   -0.74607E-03   -0.16581E-02 15104   0.133E+00    0.302E-01
DAV:   3    -0.115353234047E+02   -0.32474E-03   -0.26188E-03 15980   0.688E-01    0.827E-02
DAV:   4    -0.115352649527E+02    0.58452E-04   -0.63026E-05 18168   0.127E-01    0.514E-02
DAV:   5    -0.115352421095E+02    0.22843E-04   -0.95423E-05 17284   0.167E-01    0.502E-03
DAV:   6    -0.115352432742E+02   -0.11647E-05   -0.10367E-06  9612   0.117E-02
   1 F= -.11535243E+02 E0= -.11535243E+02  d E =-.543828E-11

Fe2F7, as DFT relaxed it:
P21; a 7.360, b 4.919, c 12.628, α 90.0, β 97.4, γ 90.0
Fe 2a 0.976 0.239 0.892
Fe 2a 0.927 0.735 0.679
Fe 2a 0.573 0.236 0.320
Fe 2a 0.524 0.740 0.108
F 2a 0.987 0.056 0.192
F 2a 0.967 0.450 0.609
F 2a 0.822 0.376 0.317
F 2a 0.776 0.625 0.117
F 2a 0.844 0.915 0.569
F 2a 0.937 0.925 0.978
F 2a 0.889 0.037 0.766
F 2a 0.598 0.064 0.188
F 2a 0.645 0.943 0.383
F 2a 0.729 0.355 0.905
F 2a 0.683 0.611 0.708
F 2a 0.544 0.404 0.434
F 2a 0.496 0.543 0.237
F 2a 0.447 0.425 0.023
Fe has 6 F at 1.69–1.97 Å.

The relaxation of Fe2F7 on the coarser k-mesh, printed by the script:
step   energy/eV  volume/Å³  force/(eV/Å)  pressure/GPa  cycles
   1  -285.14324    501.665        0.3272        -1.503      23
   2  -285.23179    491.697        0.3419        -1.478      12
   3  -285.35763    476.117        0.2986        -1.134      16
   4  -285.42101    461.711        0.2704            -1      16
   5  -285.45899    453.419        0.1375        -0.522      14
   6  -285.46086    452.446        0.1222         0.134      13
   7  -285.46362    453.707        0.1113          0.13      15
   8  -285.46392    453.665        0.0451         -0.27      15
   9  -285.46505    453.381        0.0341        -0.037      16

VASP's OSZICAR for Fe2F7, on the final 5×3×2 k-mesh:
       N       E                     dE             d eps       ncg     rms          rms(c)
DAV:   1     0.116252932583E+05    0.11625E+05   -0.12992E+05 13652   0.353E+03
DAV:   2     0.353669617606E+04   -0.80886E+04   -0.73346E+04 12480   0.135E+03
DAV:   3     0.578334220296E+03   -0.29584E+04   -0.27519E+04 18160   0.105E+03
DAV:   4    -0.204569975221E+03   -0.78290E+03   -0.69449E+03 19520   0.643E+02
DAV:   5    -0.419167035199E+03   -0.21460E+03   -0.19525E+03 19044   0.455E+02
DAV:   6    -0.477502579899E+03   -0.58336E+02   -0.56630E+02 20352   0.234E+02    0.644E+01
DAV:   7    -0.302827805612E+03    0.17467E+03   -0.25783E+02 20240   0.220E+02    0.359E+01
DAV:   8    -0.284698550170E+03    0.18129E+02   -0.12214E+02 19984   0.206E+02    0.251E+01
DAV:   9    -0.285964833741E+03   -0.12663E+01   -0.28609E+01 19976   0.852E+01    0.238E+01
DAV:  10    -0.286099575991E+03   -0.13474E+00   -0.44118E+00 20048   0.259E+01    0.253E+01
DAV:  11    -0.286581062661E+03   -0.48149E+00   -0.92188E-01 20152   0.126E+01    0.315E+01
DAV:  12    -0.285784880651E+03    0.79618E+00   -0.17717E+01 16000   0.817E+01    0.138E+01
DAV:  13    -0.285612968614E+03    0.17191E+00   -0.16294E+00 18328   0.169E+01    0.640E+00
DAV:  14    -0.285517069260E+03    0.95899E-01   -0.30974E-01 19640   0.667E+00    0.388E+00
DAV:  15    -0.285465136838E+03    0.51932E-01   -0.15329E-01 18280   0.545E+00    0.105E+00
DAV:  16    -0.285466889000E+03   -0.17522E-02   -0.31078E-02 20304   0.171E+00    0.539E-01
DAV:  17    -0.285468455856E+03   -0.15669E-02   -0.49361E-03 19128   0.798E-01    0.255E-01
DAV:  18    -0.285469447006E+03   -0.99115E-03   -0.19786E-03 19336   0.713E-01    0.243E-01
DAV:  19    -0.285469362856E+03    0.84150E-04   -0.81841E-04 15856   0.833E-01    0.154E-01
DAV:  20    -0.285469341740E+03    0.21115E-04   -0.38350E-04 19712   0.254E-01    0.631E-02
DAV:  21    -0.285469396993E+03   -0.55253E-04   -0.36868E-05  9688   0.907E-02    0.286E-02
DAV:  22    -0.285469443911E+03   -0.46917E-04   -0.20888E-05  8296   0.184E-01    0.203E-02
DAV:  23    -0.285469439845E+03    0.40656E-05   -0.13572E-05  7168   0.771E-02
   1 F= -.28546944E+03 E0= -.28546944E+03  d E =-.153991E-29  mag=    36.0000

FeF2, as DFT relaxed it:
P42/mnm; a 4.634, b 4.634, c 3.340, α 90.0, β 90.0, γ 90.0
Fe 2a 0.500 0.500 0.500
F 4f 0.698 0.698 0.000
Fe has 6 F at 1.98–2.12 Å.

The relaxation of FeF2 on the coarser k-mesh, printed by the script:
step  energy/eV  volume/Å³  force/(eV/Å)  pressure/GPa  cycles
   1  -55.97082     72.162         0.045          -0.7      19
   2  -55.97321     71.724        0.0092         0.033      13

VASP's OSZICAR for FeF2, on the final 7×5×5 k-mesh:
       N       E                     dE             d eps       ncg     rms          rms(c)
DAV:   1     0.790232289336E+03    0.79023E+03   -0.38140E+04  7424   0.328E+03
DAV:   2    -0.698165677590E+01   -0.79721E+03   -0.72807E+03  7664   0.108E+03
DAV:   3    -0.826937148425E+02   -0.75712E+02   -0.74752E+02  8784   0.282E+02
DAV:   4    -0.853169306631E+02   -0.26232E+01   -0.26195E+01  7120   0.476E+01
DAV:   5    -0.854896410988E+02   -0.17271E+00   -0.17268E+00  7792   0.132E+01
DAV:   6    -0.855056834444E+02   -0.16042E-01   -0.16042E-01  7200   0.415E+00    0.238E+01
DAV:   7    -0.557674347480E+02    0.29738E+02   -0.37748E+01  6224   0.164E+02    0.975E+00
DAV:   8    -0.557910957727E+02   -0.23661E-01   -0.45749E+00  9200   0.300E+01    0.885E+00
DAV:   9    -0.559618899585E+02   -0.17079E+00   -0.60282E-01  8928   0.168E+01    0.669E+00
DAV:  10    -0.559428540969E+02    0.19036E-01   -0.44050E-01  7344   0.199E+01    0.333E+00
DAV:  11    -0.559728004720E+02   -0.29946E-01   -0.13636E-01  8272   0.107E+01    0.908E-01
DAV:  12    -0.559714845789E+02    0.13159E-02   -0.23219E-02  7936   0.511E+00    0.478E-01
DAV:  13    -0.559740396233E+02   -0.25550E-02   -0.43674E-03  7904   0.187E+00    0.190E-01
DAV:  14    -0.559737702817E+02    0.26934E-03   -0.37655E-04  8672   0.728E-01    0.102E-01
DAV:  15    -0.559736894663E+02    0.80815E-04   -0.54793E-04  8624   0.771E-01    0.288E-02
DAV:  16    -0.559737015916E+02   -0.12125E-04   -0.29530E-05  7680   0.183E-01    0.146E-02
DAV:  17    -0.559737036641E+02   -0.20725E-05   -0.40831E-06  4624   0.476E-02    0.525E-03
DAV:  18    -0.559737035683E+02    0.95853E-07   -0.15613E-06  4144   0.255E-02
   1 F= -.55973704E+02 E0= -.55973704E+02  d E =-.836113E-90  mag=     7.9999

The lowest states of the two searches for ZrF4, in the potential:
group  atoms  Å³/atom  meV/atom
P21/c     20    11.78       0.0
P21/c     20    11.78       0.0
Pbca      40    11.75       5.5
Pbca      40    11.75       5.5
P21/c     20    11.81       7.1
P21/c     20    11.81       7.1
Pna21     20    11.81      10.5
Pna21     20    11.81      10.5
P21/c     40    11.85      11.1
P21       60    11.85      12.4
P2/c      10    11.91      14.0
P2/c      10    11.91      14.0

The lowest of them:
P21/c; a 5.557, b 5.566, c 7.927, α 90.0, β 106.1, γ 90.0
Zr 4e 0.288 0.167 0.830
F 4e 0.019 0.041 0.266
F 4e 0.814 0.758 0.452
F 4e 0.359 0.842 0.978
F 4e 0.505 0.539 0.208
Zr has 8 F at 2.03–2.18 Å.

The lowest states of the two searches for FeF3, in the potential:
group  atoms  Å³/atom  meV/atom
R-3c       8    12.45       0.0
R-3c       8    12.46       0.0
Pnma      16    12.74       1.8
Pnma      16    12.74       1.8
Im-3      16    13.03       4.0
Im-3      16    13.03       4.0
P1        48    13.19       6.4
Cmcm      24    14.50      12.1
Cmcm      24    14.50      12.1
R32       16    11.71      13.2
R32       16    11.71      13.2
P-31c     16    11.68      13.6

The lowest of them:
R-3c; a 5.089, b 5.089, c 13.323, α 90.0, β 90.0, γ 120.0
Fe 6b 0.000 0.000 0.000
F 18e 0.273 0.333 0.083
Fe has 6 F at 1.92 Å.

The lowest states of the two searches for Mn2F7, in the potential:
group  atoms  Å³/atom  meV/atom
C2        18    11.93       0.0
P-1       18    11.93       0.0
Cm        18    12.17       2.8
Cm        18    12.16       2.8
P1        54    12.38       3.0
P1        54    12.73       7.6
P-1       18    13.08       7.8
P21       36    13.15       8.3
P2        18    13.14       8.6
P1        18    13.27      10.6
P1        18    13.27      10.7
P21       18    11.41      12.6

The lowest of them:
C2; a 16.380, b 4.987, c 5.261, α 90.0, β 91.6, γ 90.0
Mn 4c 0.391 0.114 0.516
Mn 4c 0.389 0.606 0.017
F 4c 0.080 0.786 0.190
F 4c 0.210 0.005 0.970
F 4c 0.079 0.906 0.665
F 4c 0.207 0.727 0.470
F 4c 0.369 0.935 0.222
F 4c 0.368 0.814 0.696
F 2b 0.000 0.486 0.500
F 2a 0.000 0.216 0.000
Mn has 6 F at 1.70–2.01 Å.

The lowest states of the two searches for TiMnF7, in the potential:
group  atoms  Å³/atom  meV/atom
Cmcm      18    12.91       0.0
Cmcm      18    12.90       0.0
P-1       18    12.88       0.1
P-1       18    12.88       0.1
P21/m     18    13.08       0.7
P21       18    13.08       0.7
P21       18    13.05       0.7
C2        18    12.89       1.7
C2        18    12.88       1.7
Cmmm      18    12.93       1.8
C222      18    12.92       1.8
C2        18    13.06       2.3

The lowest of them:
Cmcm; a 5.474, b 15.497, c 5.480, α 90.0, β 90.0, γ 90.0
Ti 4c 0.500 0.624 0.750
Mn 4c 0.500 0.873 0.750
F 4c 0.500 0.752 0.750
F 16h 0.241 0.866 0.009
F 4c 0.500 0.984 0.750
F 4c 0.500 0.512 0.750
Ti has 6 F at 1.73–1.99 Å; Mn has 6 F at 1.72–2.01 Å.

The lowest states of the two searches for TiFeF7, in the potential:
group  atoms  Å³/atom  meV/atom
C2221     18    11.93       0.0
C2221     18    11.92       0.0
Immm      18    12.38       0.6
C2/m      36    14.34       2.1
P-1       36    16.44       3.0
P-1       36    16.60       3.4
C2/m      18    16.69       3.6
C2/m      18    16.69       3.6
C2/m      36    13.58      10.8
P21       18    13.05      11.3
C2        18    13.08      13.2
C2/m      18    13.94      13.2

The lowest of them:
C2221; a 4.740, b 19.852, c 4.564, α 90.0, β 90.0, γ 90.0
Ti 4b 0.500 0.849 0.250
Fe 4b 0.500 0.569 0.250
F 4a 0.148 0.000 0.000
F 8c 0.310 0.636 0.494
F 8c 0.817 0.577 0.510
F 8c 0.828 0.709 0.526
Ti has 6 F at 1.73–2.03 Å; Fe has 6 F at 1.92–1.95 Å.

The lowest states of the two searches for MnFeF7, in the potential:
group  atoms  Å³/atom  meV/atom
P21       18    12.28       0.0
P21       18    12.27       0.0
Cc        18    12.83       4.7
C2        18    12.56       5.9
C2        18    12.56       5.9
Ama2      18    13.25       6.0
P-1       18    12.88       6.9
P-1       18    12.87       6.9
P-1       18    12.59       7.2
P-1       18    12.82       8.3
P-1       18    12.73       9.1
Imma      18    12.96       9.9

The lowest of them:
P21; a 5.402, b 5.099, c 8.069, α 90.0, β 96.1, γ 90.0
Mn 2a 0.138 0.676 0.380
Fe 2a 0.244 0.992 0.991
F 2a 0.753 0.897 0.702
F 2a 0.274 0.876 0.225
F 2a 0.478 0.270 0.041
F 2a 0.837 0.628 0.232
F 2a 0.038 0.688 0.950
F 2a 0.396 0.724 0.517
F 2a 0.002 0.998 0.456
Mn has 6 F at 1.70–1.93 Å; Fe has 6 F at 1.91–1.97 Å.

The lowest states of the two searches for ZrMnF8, in the potential:
group  atoms  Å³/atom  meV/atom
P-1       20    13.20       0.0
P-1       20    13.21       0.0
P21       20    11.90       1.4
P21       20    11.89       1.4
P21       20    11.83       8.5
P1        60    11.62       9.3
P1        60    11.62       9.3
C2        20    11.71       9.7
P1        20    11.62      10.9
P1        20    11.95      10.9
P1        20    11.94      11.7
P21       20    11.60      12.5

The lowest of them:
P-1; a 6.163, b 6.509, c 7.337, α 93.3, β 106.1, γ 108.9
Zr 2i 0.582 0.271 0.957
Mn 2i 0.071 0.785 0.285
F 2i 0.230 0.057 0.372
F 2i 0.450 0.922 0.838
F 2i 0.883 0.487 0.163
F 2i 0.573 0.575 0.878
F 2i 0.115 0.823 0.041
F 2i 0.220 0.169 0.787
F 2i 0.344 0.717 0.311
F 2i 0.957 0.280 0.499
Zr has 8 F at 2.03–2.18 Å; Mn has 6 F at 1.70–1.91 Å.

The lowest states of the two searches for Zr2FeSnF15, in the potential:
group  atoms  Å³/atom  meV/atom
P1        38    12.10       0.0
Pm        38    12.21       0.5
Pm        38    12.21       0.5
P1        38    12.23       0.7
Cm        38    12.21       1.5
Cm        38    12.21       1.5
P-1       38    12.01       1.8
P-1       38    12.01       1.8
P-1       38    11.73       2.1
P1        38    12.20       2.8
P1        19    11.72       3.1
P1        38    12.06       4.9

The lowest of them:
P1; a 5.489, b 9.483, c 9.626, α 71.0, β 78.8, γ 78.6
Zr 0.153 0.265 0.044
Zr 0.847 0.716 0.985
Zr 0.156 0.789 0.545
Zr 0.847 0.179 0.495
Fe 0.698 0.972 0.254
Fe 0.308 0.005 0.779
Sn 0.312 0.490 0.290
Sn 0.717 0.477 0.751
F 0.852 0.937 0.600
F 0.380 0.369 0.156
F 0.420 0.376 0.881
F 0.559 0.615 0.149
F 0.160 0.056 0.429
F 0.096 0.352 0.435
F 0.264 0.613 0.420
F 0.596 0.374 0.390
F 0.022 0.499 0.012
F 0.046 0.629 0.185
F 0.475 0.839 0.390
F 0.722 0.853 0.124
F 0.977 0.856 0.357
F 0.073 0.419 0.722
F 0.635 0.610 0.882
F 0.963 0.274 0.244
F 0.858 0.662 0.594
F 0.424 0.608 0.647
F 0.513 0.139 0.634
F 0.828 0.318 0.953
F 0.107 0.863 0.933
F 0.433 0.105 0.144
F 0.597 0.884 0.876
F 0.038 0.716 0.783
F 0.018 0.116 0.687
F 0.268 0.133 0.899
F 0.710 0.351 0.627
F 0.962 0.075 0.126
F 0.352 0.882 0.652
F 0.651 0.101 0.377
Zr has 8 or 9 F at 2.00–2.42 Å; Fe has 6 F at 1.89–1.97 Å; Sn has 6 or 7 F at 1.91–2.15 Å.

The lowest states of the two searches for ZrFeSnF11, in the potential:
group  atoms  Å³/atom  meV/atom
P-1       28    12.13       0.0
P-1       28    12.13       0.1
P1        28    12.09       0.2
P1        28    12.09       0.3
P-1       28    12.55       0.5
C2        28    12.63       0.6
P1        28    12.09       1.2
P1        28    12.09       1.2
P1        28    13.20       3.0
P21       28    11.88       3.2
P1        28    13.19       3.9
Cm        28    13.17       4.0

The lowest of them:
P-1; a 5.289, b 5.606, c 11.630, α 90.5, β 100.0, γ 90.6
Zr 2i 0.251 0.790 0.505
Fe 2i 0.178 0.746 0.167
Sn 2i 0.664 0.238 0.138
F 2i 0.410 0.488 0.170
F 2i 0.131 0.771 0.004
F 2i 0.896 0.521 0.158
F 2i 0.947 0.009 0.185
F 2i 0.739 0.292 0.319
F 2i 0.455 0.977 0.195
F 2i 0.384 0.083 0.416
F 2i 0.778 0.309 0.668
F 2i 0.405 0.217 0.001
F 2i 0.884 0.909 0.418
F 1g 0.000 0.500 0.500
F 1h 0.500 0.500 0.500
Zr has 8 F at 2.06–2.15 Å; Fe has 6 F at 1.88–1.96 Å; Sn has 7 F at 1.91–2.12 Å.

The lowest states of the two searches for ZrMnSnF11, in the potential:
group  atoms  Å³/atom  meV/atom
P1        28    12.84       0.0
P-1       28    12.26       0.2
P1        28    12.16       4.8
P1        28    12.16       5.0
P1        28    12.13       5.4
P1        28    12.44       6.0
P21       28    12.83       8.1
P-1       28    12.25       8.9
P1        28    12.20       9.4
P-1       28    12.21       9.7
P1        56    12.26       9.7
P1        56    12.45       9.8

The lowest of them:
P1; a 5.363, b 6.969, c 9.999, α 87.7, β 74.5, γ 87.6
Zr 0.713 0.629 0.564
Zr 0.291 0.358 0.428
Mn 0.514 0.322 0.909
Mn 0.885 0.011 0.260
Sn 0.492 0.691 0.082
Sn 0.106 0.982 0.753
F 0.586 0.354 0.533
F 0.553 0.507 0.759
F 0.744 0.496 0.979
F 0.204 0.839 0.202
F 0.034 0.831 0.917
F 0.556 0.157 0.329
F 0.956 0.141 0.106
F 0.988 0.550 0.387
F 0.716 0.802 0.181
F 0.067 0.197 0.347
F 0.795 0.876 0.436
F 0.803 0.158 0.792
F 0.452 0.489 0.237
F 0.015 0.445 0.607
F 0.435 0.835 0.672
F 0.416 0.639 0.465
F 0.285 0.184 0.819
F 0.207 0.112 0.568
F 0.262 0.518 0.021
F 0.929 0.799 0.662
F 0.476 0.173 0.054
F 0.536 0.852 0.922
Zr has 8 F at 2.01–2.18 Å; Mn has 6 F at 1.71–2.03 Å; Sn has 6 F at 1.87–2.03 Å.

The lowest states of the two searches for Zr2FeF11, in the potential:
group  atoms  Å³/atom  meV/atom
P1        28    12.46       0.0
P-1       28    12.25       6.6
I222      14    12.35       7.4
C2/m      14    12.55       8.0
P-1       42    12.29       8.2
P-1       14    12.52      10.4
C2        28    12.30      10.9
P1        28    12.45      11.3
P21       28    12.49      12.0
P1        42    12.39      12.8
P1        42    12.37      13.3
P-1       14    12.39      14.2

The lowest of them:
P1; a 5.275, b 6.838, c 9.697, α 89.5, β 86.7, γ 87.6
Zr 0.504 0.296 0.831
Zr 0.004 0.014 0.972
Zr 0.506 0.636 0.174
Zr 0.006 0.354 0.315
Fe 0.004 0.657 0.657
Fe 0.504 0.993 0.488
F 0.479 0.184 0.634
F 0.257 0.823 0.573
F 0.745 0.490 0.734
F 0.853 0.132 0.790
F 0.757 0.827 0.572
F 0.350 0.013 0.849
F 0.506 0.531 0.970
F 0.977 0.785 0.834
F 0.260 0.493 0.738
F 0.657 0.176 0.008
F 0.157 0.289 0.953
F 0.006 0.117 0.176
F 0.851 0.470 0.138
F 0.529 0.867 0.310
F 0.257 0.825 0.072
F 0.757 0.824 0.073
F 0.159 0.638 0.294
F 0.033 0.467 0.511
F 0.660 0.523 0.356
F 0.355 0.360 0.196
F 0.242 0.154 0.410
F 0.757 0.163 0.409
Zr has 8 F at 2.06–2.14 Å; Fe has 6 F at 1.92–1.93 Å.

The lowest states of the two searches for Zr2MnF11, in the potential:
group  atoms  Å³/atom  meV/atom
Pc        28    12.38       0.0
Pc        28    12.38       0.0
P21       28    12.28       0.3
P1        28    12.37       0.7
P1        28    12.26       1.0
P1        28    12.26       1.2
P21/c     28    12.16       1.2
Pc        28    12.23       3.5
Pc        28    12.23       3.5
Pc        28    12.46       3.7
P-1       28    12.16       4.1
P1        28    12.10       4.6

The lowest of them:
Pc; a 11.863, b 5.605, c 5.227, α 90.0, β 94.2, γ 90.0
Zr 2a 0.831 0.289 0.133
Zr 2a 0.174 0.711 0.628
Mn 2a 0.503 0.246 0.115
F 2a 0.343 0.202 0.103
F 2a 0.748 0.587 0.285
F 2a 0.095 0.417 0.781
F 2a 0.174 0.000 0.376
F 2a 0.663 0.801 0.657
F 2a 0.910 0.583 0.982
F 2a 0.832 0.001 0.884
F 2a 0.504 0.441 0.395
F 2a 0.502 0.929 0.327
F 2a 0.256 0.589 0.978
F 2a 0.003 0.811 0.631
Zr has 8 F at 2.07–2.12 Å; Mn has 6 F at 1.80–2.10 Å.
